# Phonons of S1 in DFT: Rb3Sb5Br28

Calculated with VASP (r²SCAN+rVV10) and phonopy.

## The displacements

| Run | Atom | Displacement (Å) | Energy above the undisplaced cell (meV) | Restoring force over displacement (eV/Å²) | Electronic steps |
| --- | --- | --- | --- | --- | --- |
| 1 | Br 1 | −0.0200 −0.0000 0.0001 | 0.41 | 2.710 | 16 |
| 2 | Br 1 | −0.0058 −0.0072 −0.0177 | 0.90 | 4.793 | 15 |
| 3 | Br 1 | −0.0068 −0.0188 −0.0001 | 0.25 | 2.370 | 15 |
| 4 | Br 2 | −0.0200 −0.0000 0.0001 | 0.17 | 1.695 | 16 |
| 5 | Br 2 | −0.0058 −0.0072 −0.0177 | 0.57 | 3.232 | 16 |
| 6 | Br 2 | −0.0068 −0.0188 −0.0001 | 1.48 | 7.563 | 16 |
| 7 | Br 3 | −0.0200 −0.0000 0.0001 | 0.39 | 2.147 | 14 |
| 8 | Br 3 | −0.0058 −0.0072 −0.0177 | 0.82 | 4.571 | 15 |
| 9 | Br 3 | −0.0068 −0.0188 −0.0001 | 0.59 | 2.907 | 16 |
| 10 | Br 4 | −0.0200 −0.0000 0.0001 | 1.04 | 4.793 | 15 |
| 11 | Br 4 | −0.0058 −0.0072 −0.0177 | 0.30 | 1.944 | 15 |
| 12 | Br 4 | −0.0068 −0.0188 −0.0001 | 0.51 | 2.765 | 15 |
| 13 | Br 5 | −0.0200 −0.0000 0.0001 | 0.25 | 1.677 | 16 |
| 14 | Br 5 | −0.0058 −0.0072 −0.0177 | 1.11 | 5.905 | 16 |
| 15 | Br 5 | −0.0068 −0.0188 −0.0001 | 0.49 | 2.201 | 15 |
| 16 | Br 6 | −0.0200 −0.0000 0.0001 | 1.51 | 4.923 | 40 |
| 17 | Br 6 | −0.0058 −0.0072 −0.0177 | 0.53 | 2.335 | 16 |
| 18 | Br 6 | −0.0068 −0.0188 −0.0001 | 1.05 | 4.210 | 16 |
| 19 | Br 7 | −0.0200 −0.0000 0.0001 | 1.13 | 5.179 | 20 |
| 20 | Br 7 | −0.0058 −0.0072 −0.0177 | 1.24 | 6.201 | 18 |
| 21 | Br 7 | −0.0068 −0.0188 −0.0001 | 0.26 | 1.347 | 16 |
| 22 | Br 8 | −0.0200 −0.0000 0.0001 | 1.14 | 4.782 | 15 |
| 23 | Br 8 | −0.0058 −0.0072 −0.0177 | 1.26 | 4.793 | 20 |
| 24 | Br 8 | −0.0068 −0.0188 −0.0001 | 1.45 | 6.518 | 15 |
| 25 | Br 9 | −0.0200 −0.0000 0.0001 | 0.42 | 2.225 | 16 |
| 26 | Br 9 | −0.0058 −0.0072 −0.0177 | 1.14 | 5.231 | 16 |
| 27 | Br 9 | −0.0068 −0.0188 −0.0001 | 0.69 | 2.767 | 15 |
| 28 | Br 10 | −0.0200 −0.0000 0.0001 | 0.56 | 3.248 | 17 |
| 29 | Br 10 | −0.0058 −0.0072 −0.0177 | 0.52 | 1.886 | 16 |
| 30 | Br 10 | −0.0068 −0.0188 −0.0001 | 1.08 | 4.215 | 16 |
| 31 | Br 11 | −0.0200 −0.0000 0.0001 | 0.44 | 1.990 | 15 |
| 32 | Br 11 | −0.0058 −0.0072 −0.0177 | 0.94 | 5.643 | 15 |
| 33 | Br 11 | −0.0068 −0.0188 −0.0001 | 0.68 | 2.444 | 15 |
| 34 | Br 12 | −0.0200 −0.0000 0.0001 | 1.08 | 4.485 | 15 |
| 35 | Br 12 | −0.0058 −0.0072 −0.0177 | 0.67 | 4.025 | 16 |
| 36 | Br 12 | −0.0068 −0.0188 −0.0001 | 1.22 | 6.148 | 15 |
| 37 | Br 13 | −0.0200 −0.0000 0.0001 | 0.04 | 2.132 | 16 |
| 38 | Br 13 | −0.0058 −0.0072 −0.0177 | 1.27 | 5.215 | 17 |
| 39 | Br 13 | −0.0068 −0.0188 −0.0001 | 0.75 | 2.345 | 16 |
| 40 | Br 14 | −0.0200 −0.0000 0.0001 | 1.18 | 5.125 | 15 |
| 41 | Br 14 | −0.0058 −0.0072 −0.0177 | 0.84 | 4.946 | 18 |
| 42 | Br 14 | −0.0068 −0.0188 −0.0001 | 1.20 | 6.856 | 16 |
| 43 | Br 15 | −0.0200 −0.0000 0.0001 | 0.42 | 1.266 | 17 |
| 44 | Br 15 | −0.0058 −0.0072 −0.0177 | 1.36 | 8.319 | 15 |
| 45 | Br 15 | −0.0068 −0.0188 −0.0001 | −0.27 | 1.108 | 23 |
| 46 | Br 16 | −0.0200 −0.0000 0.0001 | 1.15 | 5.125 | 14 |
| 47 | Br 16 | −0.0058 −0.0072 −0.0177 | 0.52 | 2.952 | 16 |
| 48 | Br 16 | −0.0068 −0.0188 −0.0001 | 0.58 | 3.012 | 15 |
| 49 | Br 17 | −0.0200 −0.0000 0.0001 | 1.04 | 6.316 | 16 |
| 50 | Br 17 | −0.0058 −0.0072 −0.0177 | 0.11 | 1.933 | 14 |
| 51 | Br 17 | −0.0068 −0.0188 −0.0001 | 1.31 | 7.997 | 15 |
| 52 | Br 18 | −0.0200 −0.0000 0.0001 | 1.01 | 4.257 | 18 |
| 53 | Br 18 | −0.0058 −0.0072 −0.0177 | 0.65 | 3.165 | 16 |
| 54 | Br 18 | −0.0068 −0.0188 −0.0001 | 0.61 | 2.027 | 14 |
| 55 | Br 19 | −0.0200 −0.0000 0.0001 | 1.46 | 6.726 | 22 |
| 56 | Br 19 | −0.0058 −0.0072 −0.0177 | 0.01 | 0.913 | 20 |
| 57 | Br 19 | −0.0068 −0.0188 −0.0001 | 0.77 | 4.861 | 18 |
| 58 | Br 20 | −0.0200 −0.0000 0.0001 | 1.07 | 6.718 | 15 |
| 59 | Br 20 | −0.0058 −0.0072 −0.0177 | 0.59 | 2.118 | 18 |
| 60 | Br 20 | −0.0068 −0.0188 −0.0001 | 1.01 | 4.889 | 16 |
| 61 | Br 21 | −0.0200 −0.0000 0.0001 | 0.75 | 5.072 | 16 |
| 62 | Br 21 | −0.0058 −0.0072 −0.0177 | 0.79 | 4.161 | 16 |
| 63 | Br 21 | −0.0068 −0.0188 −0.0001 | 1.23 | 6.889 | 15 |
| 64 | Br 22 | −0.0200 −0.0000 0.0001 | 0.93 | 5.099 | 16 |
| 65 | Br 22 | −0.0058 −0.0072 −0.0177 | 0.74 | 5.195 | 18 |
| 66 | Br 22 | −0.0068 −0.0188 −0.0001 | 1.34 | 7.599 | 15 |
| 67 | Br 23 | −0.0200 −0.0000 0.0001 | 1.08 | 4.606 | 16 |
| 68 | Br 23 | −0.0058 −0.0072 −0.0177 | 0.65 | 2.471 | 15 |
| 69 | Br 23 | −0.0068 −0.0188 −0.0001 | 0.55 | 2.772 | 16 |
| 70 | Br 24 | −0.0200 −0.0000 0.0001 | 0.91 | 5.363 | 14 |
| 71 | Br 24 | −0.0058 −0.0072 −0.0177 | 0.47 | 1.915 | 15 |
| 72 | Br 24 | −0.0068 −0.0188 −0.0001 | 0.68 | 2.781 | 20 |
| 73 | Br 25 | −0.0200 −0.0000 0.0001 | 1.01 | 5.352 | 15 |
| 74 | Br 25 | −0.0058 −0.0072 −0.0177 | 0.62 | 2.496 | 16 |
| 75 | Br 25 | −0.0068 −0.0188 −0.0001 | 0.58 | 2.789 | 18 |
| 76 | Br 26 | −0.0200 −0.0000 0.0001 | 1.86 | 9.680 | 16 |
| 77 | Br 26 | −0.0058 −0.0072 −0.0177 | 0.69 | 2.591 | 16 |
| 78 | Br 26 | −0.0068 −0.0188 −0.0001 | 0.60 | 2.756 | 21 |
| 79 | Br 27 | −0.0200 −0.0000 0.0001 | 0.90 | 5.003 | 15 |
| 80 | Br 27 | −0.0058 −0.0072 −0.0177 | 0.99 | 4.540 | 22 |
| 81 | Br 27 | −0.0068 −0.0188 −0.0001 | 1.25 | 6.646 | 15 |
| 82 | Br 28 | −0.0200 −0.0000 0.0001 | 2.24 | 10.683 | 16 |
| 83 | Br 28 | −0.0058 −0.0072 −0.0177 | 0.36 | 1.941 | 16 |
| 84 | Br 28 | −0.0068 −0.0188 −0.0001 | 0.52 | 2.640 | 15 |
| 85 | Rb 29 | −0.0200 −0.0000 0.0001 | 0.31 | 1.211 | 17 |
| 86 | Rb 29 | −0.0058 −0.0072 −0.0177 | 0.38 | 1.705 | 15 |
| 87 | Rb 29 | −0.0068 −0.0188 −0.0001 | 0.26 | 1.132 | 16 |
| 88 | Rb 30 | −0.0200 −0.0000 0.0001 | 0.12 | 1.024 | 14 |
| 89 | Rb 30 | −0.0058 −0.0072 −0.0177 | 0.11 | 0.932 | 15 |
| 90 | Rb 30 | −0.0068 −0.0188 −0.0001 | 0.10 | 0.918 | 15 |
| 91 | Rb 31 | −0.0200 −0.0000 0.0001 | 0.26 | 1.207 | 16 |
| 92 | Rb 31 | −0.0058 −0.0072 −0.0177 | 0.16 | 1.002 | 17 |
| 93 | Rb 31 | −0.0068 −0.0188 −0.0001 | 0.17 | 1.070 | 15 |
| 94 | Sb 32 | −0.0200 −0.0000 0.0001 | 2.85 | 14.247 | 17 |
| 95 | Sb 32 | −0.0058 −0.0072 −0.0177 | 2.61 | 13.965 | 16 |
| 96 | Sb 32 | −0.0068 −0.0188 −0.0001 | 2.84 | 14.476 | 15 |
| 97 | Sb 33 | −0.0200 −0.0000 0.0001 | 1.90 | 9.999 | 21 |
| 98 | Sb 33 | −0.0058 −0.0072 −0.0177 | 1.90 | 9.873 | 16 |
| 99 | Sb 33 | −0.0068 −0.0188 −0.0001 | 1.89 | 9.739 | 16 |
| 100 | Sb 34 | −0.0200 −0.0000 0.0001 | 2.75 | 13.779 | 15 |
| 101 | Sb 34 | −0.0058 −0.0072 −0.0177 | 3.45 | 14.949 | 15 |
| 102 | Sb 34 | −0.0068 −0.0188 −0.0001 | 3.11 | 14.830 | 14 |
| 103 | Sb 35 | −0.0200 −0.0000 0.0001 | 2.69 | 13.619 | 16 |
| 104 | Sb 35 | −0.0058 −0.0072 −0.0177 | 2.84 | 14.313 | 14 |
| 105 | Sb 35 | −0.0068 −0.0188 −0.0001 | 2.88 | 14.130 | 18 |
| 106 | Sb 36 | −0.0200 −0.0000 0.0001 | 2.34 | 10.532 | 16 |
| 107 | Sb 36 | −0.0058 −0.0072 −0.0177 | 2.40 | 9.983 | 15 |
| 108 | Sb 36 | −0.0068 −0.0188 −0.0001 | 2.07 | 9.144 | 14 |
| 109 | Br 1 | 0.0200 0.0000 −0.0001 | 0.66 | 2.641 | 17 |
| 110 | Br 1 | 0.0058 0.0072 0.0177 | 1.06 | 5.002 | 16 |
| 111 | Br 1 | 0.0068 0.0188 0.0001 | 0.71 | 2.512 | 16 |
| 112 | Br 2 | 0.0200 0.0000 −0.0001 | 0.51 | 1.706 | 25 |
| 113 | Br 2 | 0.0058 0.0072 0.0177 | 0.71 | 3.213 | 14 |
| 114 | Br 2 | 0.0068 0.0188 0.0001 | 1.44 | 7.011 | 20 |
| 115 | Br 3 | 0.0200 0.0000 −0.0001 | 0.48 | 2.154 | 15 |
| 116 | Br 3 | 0.0058 0.0072 0.0177 | 1.05 | 4.774 | 19 |
| 117 | Br 3 | 0.0068 0.0188 0.0001 | 0.57 | 2.890 | 16 |
| 118 | Br 4 | 0.0200 0.0000 −0.0001 | 0.85 | 4.599 | 15 |
| 119 | Br 4 | 0.0058 0.0072 0.0177 | 0.47 | 1.955 | 16 |
| 120 | Br 4 | 0.0068 0.0188 0.0001 | 0.61 | 2.825 | 17 |
| 121 | Br 5 | 0.0200 0.0000 −0.0001 | 0.43 | 1.723 | 16 |
| 122 | Br 5 | 0.0058 0.0072 0.0177 | 1.19 | 5.640 | 14 |
| 123 | Br 5 | 0.0068 0.0188 0.0001 | 0.41 | 2.224 | 16 |
| 124 | Br 6 | 0.0200 0.0000 −0.0001 | 0.48 | 5.087 | 40 |
| 125 | Br 6 | 0.0058 0.0072 0.0177 | 0.41 | 2.341 | 20 |
| 126 | Br 6 | 0.0068 0.0188 0.0001 | 0.62 | 4.162 | 16 |
| 127 | Br 7 | 0.0200 0.0000 −0.0001 | 0.90 | 5.007 | 16 |
| 128 | Br 7 | 0.0058 0.0072 0.0177 | 1.18 | 5.874 | 17 |
| 129 | Br 7 | 0.0068 0.0188 0.0001 | 0.29 | 1.377 | 15 |
| 130 | Br 8 | 0.0200 0.0000 −0.0001 | 0.81 | 5.007 | 18 |
| 131 | Br 8 | 0.0058 0.0072 0.0177 | 0.67 | 4.932 | 14 |
| 132 | Br 8 | 0.0068 0.0188 0.0001 | 1.23 | 6.895 | 15 |
| 133 | Br 9 | 0.0200 0.0000 −0.0001 | 0.47 | 2.227 | 15 |
| 134 | Br 9 | 0.0058 0.0072 0.0177 | 0.90 | 4.997 | 15 |
| 135 | Br 9 | 0.0068 0.0188 0.0001 | 0.43 | 2.783 | 16 |
| 136 | Br 10 | 0.0200 0.0000 −0.0001 | 0.74 | 3.202 | 16 |
| 137 | Br 10 | 0.0058 0.0072 0.0177 | 0.22 | 1.887 | 17 |
| 138 | Br 10 | 0.0068 0.0188 0.0001 | 0.62 | 4.354 | 15 |
| 139 | Br 11 | 0.0200 0.0000 −0.0001 | 0.36 | 2.008 | 15 |
| 140 | Br 11 | 0.0058 0.0072 0.0177 | 1.26 | 5.367 | 15 |
| 141 | Br 11 | 0.0068 0.0188 0.0001 | 0.30 | 2.413 | 18 |
| 142 | Br 12 | 0.0200 0.0000 −0.0001 | 0.68 | 4.311 | 16 |
| 143 | Br 12 | 0.0058 0.0072 0.0177 | 0.92 | 3.898 | 15 |
| 144 | Br 12 | 0.0068 0.0188 0.0001 | 1.17 | 5.773 | 14 |
| 145 | Br 13 | 0.0200 0.0000 −0.0001 | 0.81 | 2.132 | 15 |
| 146 | Br 13 | 0.0058 0.0072 0.0177 | 0.89 | 5.504 | 19 |
| 147 | Br 13 | 0.0068 0.0188 0.0001 | 0.20 | 2.349 | 16 |
| 148 | Br 14 | 0.0200 0.0000 −0.0001 | 0.91 | 5.306 | 19 |
| 149 | Br 14 | 0.0058 0.0072 0.0177 | 1.19 | 5.175 | 16 |
| 150 | Br 14 | 0.0068 0.0188 0.0001 | 1.61 | 7.274 | 15 |
| 151 | Br 15 | 0.0200 0.0000 −0.0001 | 0.09 | 1.294 | 18 |
| 152 | Br 15 | 0.0058 0.0072 0.0177 | 1.84 | 7.747 | 16 |
| 153 | Br 15 | 0.0068 0.0188 0.0001 | 0.72 | 1.129 | 16 |
| 154 | Br 16 | 0.0200 0.0000 −0.0001 | 0.95 | 5.314 | 15 |
| 155 | Br 16 | 0.0058 0.0072 0.0177 | 0.66 | 2.938 | 18 |
| 156 | Br 16 | 0.0068 0.0188 0.0001 | 0.61 | 2.963 | 20 |
| 157 | Br 17 | 0.0200 0.0000 −0.0001 | 1.43 | 6.037 | 20 |
| 158 | Br 17 | 0.0058 0.0072 0.0177 | 0.69 | 1.996 | 16 |
| 159 | Br 17 | 0.0068 0.0188 0.0001 | 1.80 | 7.595 | 14 |
| 160 | Br 18 | 0.0200 0.0000 −0.0001 | 0.66 | 4.127 | 18 |
| 161 | Br 18 | 0.0058 0.0072 0.0177 | 0.60 | 3.147 | 15 |
| 162 | Br 18 | 0.0068 0.0188 0.0001 | 0.21 | 2.039 | 15 |
| 163 | Br 19 | 0.0200 0.0000 −0.0001 | 1.31 | 7.136 | 16 |
| 164 | Br 19 | 0.0058 0.0072 0.0177 | 0.35 | 0.872 | 16 |
| 165 | Br 19 | 0.0068 0.0188 0.0001 | 1.18 | 4.928 | 16 |
| 166 | Br 20 | 0.0200 0.0000 −0.0001 | 1.56 | 6.428 | 19 |
| 167 | Br 20 | 0.0058 0.0072 0.0177 | 0.25 | 2.083 | 14 |
| 168 | Br 20 | 0.0068 0.0188 0.0001 | 0.93 | 4.826 | 19 |
| 169 | Br 21 | 0.0200 0.0000 −0.0001 | 1.32 | 5.251 | 15 |
| 170 | Br 21 | 0.0058 0.0072 0.0177 | 0.91 | 4.346 | 16 |
| 171 | Br 21 | 0.0068 0.0188 0.0001 | 1.63 | 7.383 | 15 |
| 172 | Br 22 | 0.0200 0.0000 −0.0001 | 1.07 | 4.911 | 17 |
| 173 | Br 22 | 0.0058 0.0072 0.0177 | 1.30 | 5.016 | 16 |
| 174 | Br 22 | 0.0068 0.0188 0.0001 | 1.61 | 7.080 | 29 |
| 175 | Br 23 | 0.0200 0.0000 −0.0001 | 0.81 | 4.827 | 15 |
| 176 | Br 23 | 0.0058 0.0072 0.0177 | 0.34 | 2.478 | 16 |
| 177 | Br 23 | 0.0068 0.0188 0.0001 | 0.57 | 2.791 | 15 |
| 178 | Br 24 | 0.0200 0.0000 −0.0001 | 1.19 | 5.141 | 16 |
| 179 | Br 24 | 0.0058 0.0072 0.0177 | 0.29 | 1.921 | 17 |
| 180 | Br 24 | 0.0068 0.0188 0.0001 | 0.44 | 2.839 | 20 |
| 181 | Br 25 | 0.0200 0.0000 −0.0001 | 1.09 | 5.144 | 15 |
| 182 | Br 25 | 0.0058 0.0072 0.0177 | 0.38 | 2.508 | 14 |
| 183 | Br 25 | 0.0068 0.0188 0.0001 | 0.55 | 2.807 | 16 |
| 184 | Br 26 | 0.0200 0.0000 −0.0001 | 1.77 | 8.552 | 14 |
| 185 | Br 26 | 0.0058 0.0072 0.0177 | 0.38 | 2.719 | 15 |
| 186 | Br 26 | 0.0068 0.0188 0.0001 | 0.53 | 2.851 | 15 |
| 187 | Br 27 | 0.0200 0.0000 −0.0001 | 1.06 | 4.802 | 16 |
| 188 | Br 27 | 0.0058 0.0072 0.0177 | 0.78 | 4.396 | 15 |
| 189 | Br 27 | 0.0068 0.0188 0.0001 | 1.33 | 6.240 | 16 |
| 190 | Br 28 | 0.0200 0.0000 −0.0001 | 2.23 | 11.683 | 20 |
| 191 | Br 28 | 0.0058 0.0072 0.0177 | 0.43 | 1.952 | 15 |
| 192 | Br 28 | 0.0068 0.0188 0.0001 | 0.54 | 2.695 | 16 |
| 193 | Rb 29 | 0.0200 0.0000 −0.0001 | 0.17 | 1.206 | 15 |
| 194 | Rb 29 | 0.0058 0.0072 0.0177 | 0.31 | 1.710 | 15 |
| 195 | Rb 29 | 0.0068 0.0188 0.0001 | 0.19 | 1.126 | 15 |
| 196 | Rb 30 | 0.0200 0.0000 −0.0001 | 0.28 | 1.008 | 17 |
| 197 | Rb 30 | 0.0058 0.0072 0.0177 | 0.27 | 0.882 | 18 |
| 198 | Rb 30 | 0.0068 0.0188 0.0001 | 0.28 | 0.867 | 21 |
| 199 | Rb 31 | 0.0200 0.0000 −0.0001 | 0.22 | 1.204 | 17 |
| 200 | Rb 31 | 0.0058 0.0072 0.0177 | 0.25 | 1.034 | 14 |
| 201 | Rb 31 | 0.0068 0.0188 0.0001 | 0.25 | 1.081 | 22 |
| 202 | Sb 32 | 0.0200 0.0000 −0.0001 | 2.86 | 14.277 | 15 |
| 203 | Sb 32 | 0.0058 0.0072 0.0177 | 2.99 | 14.013 | 15 |
| 204 | Sb 32 | 0.0068 0.0188 0.0001 | 2.91 | 14.309 | 21 |
| 205 | Sb 33 | 0.0200 0.0000 −0.0001 | 2.14 | 10.239 | 15 |
| 206 | Sb 33 | 0.0058 0.0072 0.0177 | 2.12 | 10.200 | 16 |
| 207 | Sb 33 | 0.0068 0.0188 0.0001 | 2.08 | 10.102 | 15 |
| 208 | Sb 34 | 0.0200 0.0000 −0.0001 | 2.78 | 13.876 | 15 |
| 209 | Sb 34 | 0.0058 0.0072 0.0177 | 2.55 | 15.043 | 15 |
| 210 | Sb 34 | 0.0068 0.0188 0.0001 | 2.86 | 15.023 | 16 |
| 211 | Sb 35 | 0.0200 0.0000 −0.0001 | 2.78 | 13.670 | 16 |
| 212 | Sb 35 | 0.0058 0.0072 0.0177 | 2.91 | 14.370 | 15 |
| 213 | Sb 35 | 0.0068 0.0188 0.0001 | 2.76 | 14.087 | 15 |
| 214 | Sb 36 | 0.0200 0.0000 −0.0001 | 1.95 | 10.940 | 15 |
| 215 | Sb 36 | 0.0058 0.0072 0.0177 | 1.70 | 10.491 | 15 |
| 216 | Sb 36 | 0.0068 0.0188 0.0001 | 1.66 | 9.475 | 16 |

## The run that the report quotes

```
DAV:   9    -0.566360451613E+03   -0.15013E-04   -0.48169E-04  5848   0.651E-02    0.594E-02
DAV:  10    -0.566360474238E+03   -0.22625E-04   -0.23474E-04  5800   0.413E-02    0.146E-01
DAV:  11    -0.566360484346E+03   -0.10108E-04   -0.10737E-04  5288   0.272E-02    0.684E-02
DAV:  12    -0.566360488506E+03   -0.41600E-05   -0.49433E-05  3768   0.208E-02    0.155E-02
DAV:  13    -0.566360492421E+03   -0.39152E-05   -0.26770E-05  2960   0.225E-02    0.527E-02
DAV:  14    -0.566360493419E+03   -0.99823E-06   -0.14084E-05  2736   0.175E-02    0.243E-02
DAV:  15    -0.566360494064E+03   -0.64525E-06   -0.77303E-06  2456   0.161E-02
   1 F= -.56636049E+03 E0= -.56636049E+03  d E =-.419984E-16
```

```
  FREE ENERGIE OF THE ION-ELECTRON SYSTEM (eV)
  ---------------------------------------------------
  free  energy   TOTEN  =      -566.36049406 eV

  energy  without entropy=     -566.36049406  energy(sigma->0) =     -566.36049406
 POSITION                                       TOTAL-FORCE (eV/Angst)
 -----------------------------------------------------------------------------------
     -7.71681    -11.77017     -3.84899         0.012511     -0.008138     -0.000474
     -5.08640     -5.71327     -3.25539        -0.008013     -0.000091     -0.002731
    -15.97379    -14.29053    -10.06409        -0.003341      0.001990     -0.006124
     -9.71916    -11.84741    -10.86164         0.006699     -0.004756     -0.006279
    -11.38237    -10.97704     -7.74325        -0.003750      0.004624     -0.002581
     -8.85863    -13.42782     -7.17320         0.025571      0.001837     -0.004966
    -12.05225     -8.43334     -1.93372         0.005068     -0.003028     -0.001244
     -5.16920     -2.33441     -1.97272         0.070497      0.044835      0.030211
     -7.02096     -6.06317    -10.31013         0.013772      0.006594      0.005436
     -7.29982    -10.07667     -6.72663        -0.004636      0.015363      0.003323
     -2.75648     -3.92065     -5.23218         0.000362      0.006328     -0.012565
     -9.70363     -8.35829     -9.68877         0.008715     -0.004867     -0.008022
     -7.97981     -4.70947     -1.22562        -0.019630      0.020972      0.007529
     -4.34170     -4.75243     -8.38921         0.006133     -0.013151     -0.006205
     -8.48928     -7.90692     -3.72768         0.007455     -0.029176     -0.006505
     -9.54104    -10.99137     -0.68972         0.067403     -0.044677     -0.019717
     -6.82003     -6.47475     -6.75343        -0.010572     -0.011049     -0.007974
    -12.31104     -7.86463     -5.68645         0.008279      0.007360     -0.004088
     -8.27440     -3.70906     -4.43436         0.005472     -0.015089     -0.007367
     -6.47762     -2.76042     -5.61697        -0.013091      0.007908      0.011383
    -13.38404    -11.91463    -10.65463        -0.011862     -0.002439      0.002214
    -14.29823    -13.37205     -6.98457        -0.004507     -0.006347     -0.012302
    -13.36978     -8.43221     -9.46775         0.006218     -0.002098      0.008426
     -9.78345     -4.76611     -8.17314        -0.008572      0.008784      0.005479
     -1.51085     -2.27635     -2.01736         0.064388     -0.042422     -0.013815
    -10.62015    -11.40368     -4.18887        -0.004629      0.002394      0.012268
     -5.90932    -10.93909     -0.79900         0.056876      0.041838      0.021604
    -12.97043    -11.44243     -4.23479         0.005588     -0.001115     -0.004780
    -11.54121    -14.58775     -9.11412        -0.001820      0.000743      0.000233
     -3.20946     -5.05669     -0.30268        -0.008796     -0.005019     -0.002426
    -11.61951     -5.70590    -11.28100         0.016092     -0.002659     -0.001277
     -3.34192     -0.58273     -1.39146        -0.285597      0.000671     -0.006985
     -4.77165     -8.18488     -3.74754        -0.005561      0.004364     -0.004152
     -6.93145    -15.14920     -7.62805         0.002069      0.008296      0.020868
    -11.56203    -10.15454    -10.15966        -0.005873      0.003426     -0.001302
     -8.74151     -8.04111     -6.24633         0.011084      0.007796      0.014909
 -----------------------------------------------------------------------------------
    total drift:                                0.001197     -0.000396      0.000568
```

## Frequencies at the wave vectors that the supercell holds, in THz

Further known sources of error: the phonons' missing dipole–dipole term.
